# A search for the first reaction for F1-1: Rb3SrCaCdCl9

Its self-consistent runs, the preliminary ones and those for corrections included. Energies and band edges depend on the cutoff and k-points, and different programs and functionals share no zero
| Program | Functional | Cutoff (eV) | Cell | Å³/atom | k-points | Energy (eV) | Pressure (GPa) | Largest force (eV/Å) |
| --- | --- | --- | --- | --- | --- | --- | --- | --- |
| VASP | r2scan+rvv10 (spin) | 500 | Ca4Rb4Cl12 | 30.157 | 5 | −231.63741 |  | 0.0134 |
| VASP | r2scan+rvv10 | 600 | Ca4Rb4Cl12 | 29.364 | 5 | −231.71191 | 0.011 | 0.0046 |
| VASP | r2scan+rvv10 | 600 | Ca4Rb4Cl12 | 29.364 | 12 | −231.71262 | 0.067 | 0.0042 |
| VASP | r2scan+rvv10 (spin) | 500 | Rb8Cd2Cl12 | 31.852 | 4 | −280.91305 |  | 0.0363 |
| VASP | r2scan+rvv10 | 600 | Rb8Cd2Cl12 | 30.891 | 2 | −280.97588 | 0.015 | 0.0103 |
| VASP | r2scan+rvv10 | 600 | Rb8Cd2Cl12 | 30.891 | 8 | −280.98028 | 0.058 | 0.0107 |
| VASP | r2scan+rvv10 (spin) | 500 | Rb4Cd4Cl12 | 27.572 | 6 | −247.49227 |  | 0.0359 |
| VASP | r2scan+rvv10 | 600 | Rb4Cd4Cl12 | 26.546 | 5 | −247.57208 | 0.017 | 0.0162 |
| VASP | r2scan+rvv10 | 600 | Rb4Cd4Cl12 | 26.546 | 16 | −247.57321 | 0.072 | 0.0140 |
| VASP | r2scan+rvv10 (spin) | 500 | Rb4Sr8Cl20 | 28.573 | 5 | −423.48500 |  | 0.0449 |
| VASP | r2scan+rvv10 | 600 | Rb4Sr8Cl20 | 27.727 | 3 | −423.58384 | 0.006 | 0.0067 |
| VASP | r2scan+rvv10 | 600 | Rb4Sr8Cl20 | 27.727 | 11 | −423.58831 | 0.066 | 0.0060 |
| VASP | r2scan+rvv10 (spin) | 500 | Rb4Cl12 | 30.202 | 6 | −152.78282 |  | 0.0575 |
| VASP | r2scan+rvv10 | 600 | Rb4Cl12 | 28.986 | 6 | −152.84624 | 0.033 | 0.0122 |
| VASP | r2scan+rvv10 | 600 | Rb4Cl12 | 28.986 | 16 | −152.84633 | 0.099 | 0.0124 |
